# A pull to the peak of the stress for F1-1: Cs2KZn6H12Au3N6O30

Its self-consistent runs, the preliminary ones and those for corrections included. Energies and band edges depend on the cutoff and k-points, and different programs and functionals share no zero. A gap that is reported also takes in k-points off these meshes
| Program | Functional | Cutoff (eV) | Cell | Å³/atom | k-points | Energy (eV) | Band edges on its mesh (eV) | Pressure (GPa) | Largest force (eV/Å) |
| --- | --- | --- | --- | --- | --- | --- | --- | --- | --- |
| Our DFT code | r2scan+rvv10 | 500 | Cs2K1Zn6Au3N6H12O30 | 12.634 | 10 | −91862.33258 | 3.9035 6.3561 | −0.001 | 0.0062 |
| Our DFT code | r2scan+rvv10 | 500 | Cs2K1Zn6Au3N6H12O30 | 12.634 | 31 | −91862.33252 | 3.9031 6.3540 | −0.001 | 0.0062 |
| Our DFT code | r2scan+rvv10 | 500 | Cs2K1Zn6Au3N6H12O30 | 12.689 | 14 | −91862.32678 | 3.8749 6.3146 | −0.104 | 0.0009 |
| Our DFT code | r2scan+rvv10 | 500 | Cs2K1Zn6Au3N6H12O30 | 12.817 | 14 | −91862.31675 | 3.7459 6.2260 | −0.333 | 0.0016 |
| Our DFT code | r2scan+rvv10 | 500 | Cs2K1Zn6Au3N6H12O30 | 12.817 | 14 | −91862.31732 | 3.7573 6.2291 | −0.334 | 0.0018 |
| Our DFT code | r2scan+rvv10 | 500 | Cs2K1Zn6Au3N6H12O30 | 12.689 | 14 | −91862.32395 | 3.8734 6.3245 | −0.099 | 0.0019 |
| Our DFT code | r2scan+rvv10 | 500 | Cs2K1Zn6Au3N6H12O30 | 12.689 | 14 | −91862.32200 | 3.8724 6.3062 | −0.142 | 0.0012 |
| Our DFT code | r2scan+rvv10 | 500 | Cs2K1Zn6Au3N6H12O30 | 12.689 | 14 | −91862.32321 | 3.8711 6.3164 | −0.110 | 0.0015 |
| Our DFT code | r2scan+rvv10 | 500 | Cs2K1Zn6Au3N6H12O30 | 12.677 | 14 | −91862.32706 | 3.8873 6.3259 | −0.077 | 0.0021 |
| Our DFT code | r2scan+rvv10 | 500 | Cs2K1Zn6Au3N6H12O30 | 12.797 | 14 | −91862.24560 | 3.8399 6.2473 | −0.270 | 0.0021 |
| Our DFT code | r2scan+rvv10 | 500 | Cs2K1Zn6Au3N6H12O30 | 12.819 | 14 | −91862.24589 | 3.8198 6.2318 | −0.305 | 0.0013 |
| Our DFT code | r2scan+rvv10 | 500 | Cs2K1Zn6Au3N6H12O30 | 12.991 | 14 | −91862.00754 | 3.7392 6.1398 | −0.487 | 0.0017 |
| Our DFT code | r2scan+rvv10 | 500 | Cs2K1Zn6Au3N6H12O30 | 13.028 | 14 | −91862.00862 | 3.7091 6.1125 | −0.535 | 0.0010 |
| Our DFT code | r2scan+rvv10 | 500 | Cs2K1Zn6Au3N6H12O30 | 13.218 | 14 | −91861.68772 | 3.6003 6.0144 | −0.526 | 0.0015 |
| Our DFT code | r2scan+rvv10 | 500 | Cs2K1Zn6Au3N6H12O30 | 13.288 | 14 | −91861.69940 | 3.5455 5.9536 | −0.597 | 0.0017 |
| Our DFT code | r2scan+rvv10 | 500 | Cs2K1Zn6Au3N6H12O30 | 13.315 | 14 | −91861.70294 | 3.5218 5.9224 | −0.614 | 0.0020 |
| Our DFT code | r2scan+rvv10 | 500 | Cs2K1Zn6Au3N6H12O30 | 13.299 | 14 | −91861.70315 | 3.5341 5.9346 | −0.593 | 0.0022 |
| Our DFT code | r2scan+rvv10 | 500 | Cs2K1Zn6Au3N6H12O30 | 13.546 | 14 | −91861.38819 | 3.3689 5.8169 | −0.567 | 0.0019 |
| Our DFT code | r2scan+rvv10 | 500 | Cs2K1Zn6Au3N6H12O30 | 13.562 | 14 | −91861.39751 | 3.3590 5.7938 | −0.551 | 0.0018 |
| Our DFT code | r2scan+rvv10 | 500 | Cs2K1Zn6Au3N6H12O30 | 13.583 | 14 | −91861.39828 | 3.3409 5.7806 | −0.564 | 0.0023 |
| Our DFT code | r2scan+rvv10 | 500 | Cs2K1Zn6Au3N6H12O30 | 13.166 | 14 | −91861.85184 | 3.6314 6.0314 | −0.603 | 0.0016 |
| Our DFT code | r2scan+rvv10 | 500 | Cs2K1Zn6Au3N6H12O30 | 13.159 | 14 | −91861.85255 | 3.6380 6.0364 | −0.591 | 0.0011 |
| Our DFT code | r2scan+rvv10 | 500 | Cs2K1Zn6Au3N6H12O30 | 13.165 | 14 | −91861.85266 | 3.6318 6.0327 | −0.600 | 0.0029 |
| Our DFT code | r2scan+rvv10 | 500 | Cs2K1Zn6Au3N6H12O30 | 13.097 | 14 | −91861.93242 | 3.6696 6.0717 | −0.580 | 0.0009 |
